# A search for the voltage window for F1-1: GdTc4Pt12

Its self-consistent runs, the preliminary ones and those for corrections included. Energies and band edges depend on the cutoff and k-points, and different programs and functionals share no zero
| Program | Functional | Cutoff (eV) | Cell | Å³/atom | k-points | Energy (eV) | Pressure (GPa) | Largest force (eV/Å) |
| --- | --- | --- | --- | --- | --- | --- | --- | --- |
| VASP | r2scan+rvv10 (spin) | 500 | Gd1Pt5 | 18.215 | 12 | −299.88495 |  | 0.0000 |
| VASP | r2scan+rvv10 (spin) | 600 | Gd1Pt5 | 17.946 | 12 | −299.96519 | 0.220 | 0.0000 |
| VASP | r2scan+rvv10 (spin) | 500 | Gd2Pt10 | 17.946 | 34 | −599.70750 |  | 0.0031 |
| VASP | r2scan+rvv10 (spin) | 500 | Gd1Pt5 | 17.946 | 35 | −299.85609 |  | 0.0000 |
| VASP | r2scan+rvv10 (spin) | 500 | Gd1Pt5 | 17.946 | 28 | −299.83981 |  | 0.0000 |
| VASP | r2scan+rvv10 (spin) | 500 | Gd2Pt10 | 17.946 | 21 | −599.70807 |  | 0.0000 |
| VASP | r2scan+rvv10 (spin) | 600 | Gd1Pt5 | 17.946 | 50 | −299.90955 | 0.359 | 0.0000 |
| VASP | r2scan+rvv10 (spin) | 600 | Gd1Pt5 | 17.963 | 50 | −299.91306 | 0.025 | 0.0000 |
| VASP | r2scan+rvv10 (spin) | 500 | Tc1Pt3 | 15.021 | 18 | −179.73730 |  | 0.1323 |
| VASP | r2scan+rvv10 | 600 | Tc1Pt3 | 14.784 | 24 | −179.84407 | −0.025 | 0.0014 |
| VASP | r2scan+rvv10 (spin) | 500 | Tc1Pt3 | 14.784 | 50 | −179.84529 |  | 0.0401 |
| VASP | r2scan+rvv10 | 500 | Tc1Pt3 | 14.784 | 50 | −179.84529 |  | 0.0417 |
| VASP | r2scan+rvv10 | 600 | Tc1Pt3 | 14.784 | 192 | −179.86827 | 0.025 | 0.0166 |
| VASP | r2scan+rvv10 (spin) | 500 | Pt5Tc4 | 14.800 | 12 | −361.22052 |  | 0.9284 |
| VASP | r2scan+rvv10 | 600 | Pt5Tc4 | 14.583 | 20 | −361.34827 | −0.032 | 0.0052 |
| VASP | r2scan+rvv10 (spin) | 500 | Pt5Tc4 | 14.583 | 44 | −361.23861 |  | 0.0631 |
| VASP | r2scan+rvv10 | 500 | Pt5Tc4 | 14.583 | 44 | −361.23861 |  | 0.0631 |
| VASP | r2scan+rvv10 | 600 | Pt5Tc4 | 14.583 | 72 | −361.30561 | 0.133 | 0.1099 |
| VASP | r2scan+rvv10 (spin) | 500 | Tc1Pt2 | 14.916 | 18 | −128.69192 |  | 0.0397 |
| VASP | r2scan+rvv10 | 600 | Tc1Pt2 | 14.681 | 30 | −128.67979 | 0.018 | 0.0009 |
| VASP | r2scan+rvv10 (spin) | 500 | Tc1Pt2 | 14.681 | 60 | −128.65950 |  | 0.0625 |
| VASP | r2scan+rvv10 | 500 | Tc1Pt2 | 14.681 | 60 | −128.65950 |  | 0.0643 |
| VASP | r2scan+rvv10 | 600 | Tc1Pt2 | 14.681 | 212 | −128.70064 | 0.130 | 0.0481 |
| VASP | r2scan+rvv10 (spin) | 500 | Tc6Pt2 | 14.521 | 12 | −260.17511 |  | 0.6329 |
| VASP | r2scan+rvv10 | 600 | Tc6Pt2 | 14.286 | 12 | −260.33914 | −0.061 | 0.0029 |
| VASP | r2scan+rvv10 (spin) | 500 | Tc6Pt2 | 14.286 | 35 | −260.33245 |  | 0.1320 |
| VASP | r2scan+rvv10 | 500 | Tc6Pt2 | 14.286 | 35 | −260.33245 |  | 0.1301 |
| VASP | r2scan+rvv10 | 600 | Tc6Pt2 | 14.286 | 40 | −260.34884 | −0.193 | 0.1962 |
| VASP | r2scan+rvv10 | 600 | Tc6Pt2 | 14.245 | 40 | −260.35507 | 0.167 | 0.0241 |
| VASP | r2scan+rvv10 (spin) | 500 | Pt3Li1 | 14.594 | 24 | −158.97242 |  | 0.0000 |
| VASP | r2scan+rvv10 | 600 | Pt3Li1 | 14.270 | 30 | −159.00040 | −0.027 | 0.0000 |
| VASP | r2scan+rvv10 (spin) | 500 | Pt3Li1 | 14.270 | 74 | −158.99604 |  | 0.0000 |
| VASP | r2scan+rvv10 | 500 | Pt3Li1 | 14.270 | 74 | −158.99604 |  | 0.0000 |
| VASP | r2scan+rvv10 | 600 | Pt3Li1 | 14.270 | 336 | −159.02031 | −0.115 | 0.0000 |
| VASP | r2scan+rvv10 | 600 | Pt3Li1 | 14.269 | 336 | −159.02690 | 0.129 | 0.0000 |
| VASP | r2scan+rvv10 (spin) | 500 | Pt7Tc2 | 15.079 | 13 | −410.72667 |  | 0.2616 |
| VASP | r2scan+rvv10 | 600 | Pt7Tc2 | 14.866 | 23 | −410.90427 | −0.017 | 0.0020 |
| VASP | r2scan+rvv10 (spin) | 500 | Pt7Tc2 | 14.866 | 58 | −410.79029 |  | 0.0381 |
| VASP | r2scan+rvv10 | 500 | Pt7Tc2 | 14.866 | 58 | −410.79029 |  | 0.0374 |
| VASP | r2scan+rvv10 | 600 | Pt7Tc2 | 14.866 | 102 | −410.83978 | 0.117 | 0.0520 |
